# Self-consistent phonons for S1: CaNi5Sn3

Its self-consistent runs, the preliminary ones and those for corrections included. Energies and band edges depend on the cutoff and k-points, and different programs and functionals share no zero
| Program | Functional | Cutoff (eV) | Cell | Å³/atom | k-points | Energy (eV) | Pressure (GPa) | Largest force (eV/Å) |
| --- | --- | --- | --- | --- | --- | --- | --- | --- |
| Our DFT code | r2scan+rvv10 | 500 | Ca2Ni10Sn6 | 16.226 | 12 | −98310.54847 | −0.069 | 0.0751 |
| Our DFT code | r2scan+rvv10 | 500 | Ca2Ni10Sn6 | 16.221 | 25 | −98310.60580 | 0.002 | 0.0032 |
| Our DFT code | r2scan+rvv10 | 500 | Ca2Ni10Sn6 | 16.221 | 49 | −98310.61241 | 0.008 | 0.0157 |
| Our DFT code | r2scan+rvv10 | 500 | Ca2Ni10Sn6 | 16.221 | 64 | −98310.61544 | 0.014 | 0.0234 |
| Our DFT code | r2scan+rvv10 | 500 | Ca4Ni20Sn12 | 16.429 | 32 | −196619.57938 | −0.391 | 1.4666 |
| Our DFT code | r2scan+rvv10 | 500 | Ca4Ni20Sn12 | 16.429 | 32 | −196619.67272 | −0.580 | 1.6229 |
| Our DFT code | r2scan+rvv10 | 500 | Ca4Ni20Sn12 | 16.429 | 32 | −196619.67615 | −0.116 | 1.3719 |
| Our DFT code | r2scan+rvv10 | 500 | Ca4Ni20Sn12 | 16.429 | 32 | −196619.57566 | −0.356 | 1.7457 |
| Our DFT code | r2scan+rvv10 | 500 | Ca4Ni20Sn12 | 16.429 | 32 | −196619.98743 | −0.608 | 1.5386 |
| Our DFT code | r2scan+rvv10 | 500 | Ca4Ni20Sn12 | 16.429 | 32 | −196619.60434 | −0.479 | 2.0235 |
| Our DFT code | r2scan+rvv10 | 500 | Ca4Ni20Sn12 | 16.429 | 32 | −196619.43429 | −0.469 | 2.3022 |
| Our DFT code | r2scan+rvv10 | 500 | Ca4Ni20Sn12 | 16.429 | 32 | −196619.62244 | 0.125 | 1.5276 |
| Our DFT code | r2scan+rvv10 | 500 | Ca4Ni20Sn12 | 16.429 | 32 | −196619.54281 | −0.275 | 1.7423 |
| Our DFT code | r2scan+rvv10 | 500 | Ca4Ni20Sn12 | 16.429 | 32 | −196619.63074 | −0.059 | 1.5984 |
| Our DFT code | r2scan+rvv10 | 500 | Ca4Ni20Sn12 | 16.429 | 32 | −196619.86152 | −0.601 | 1.4181 |
| Our DFT code | r2scan+rvv10 | 500 | Ca4Ni20Sn12 | 16.429 | 32 | −196619.79300 | −0.406 | 1.4971 |
